# Excerpts of the DFT runs: ZrBClO3

Calculated with VASP (r²SCAN+rVV10).

The nominal charges in ZrBClO3 are Zr +4, B +3, Cl -1 and O -2.

VASP, the last line of OSZICAR for every state that had DFT:
polymorph S1, state S1, 24 atoms: 1 F= -.28923556E+03 E0= -.28923556E+03  d E =-.475538E-19
    E0 / atoms = -289.23556 / 24 = -12.05148 eV
polymorph S3, state S3, 24 atoms: 1 F= -.28884139E+03 E0= -.28884139E+03  d E =-.358824E-16
    E0 / atoms = -288.84139 / 24 = -12.03506 eV
polymorph S4, state S4, 24 atoms: 1 F= -.28882379E+03 E0= -.28882379E+03  d E =-.551381E-23
    E0 / atoms = -288.82379 / 24 = -12.03432 eV
polymorph S2, state S2, 24 atoms: 1 F= -.28876468E+03 E0= -.28876468E+03  d E =-.558756E-49
    E0 / atoms = -288.76468 / 24 = -12.03186 eV

VASP's OSZICAR for state S1:
       N       E                     dE             d eps       ncg     rms          rms(c)
DAV:   1    -0.289489406371E+03   -0.28949E+03   -0.70209E+00  3615   0.138E+01    0.308E+00
DAV:   2    -0.289248416829E+03    0.24099E+00   -0.44484E-01  4650   0.545E+00    0.155E+00
DAV:   3    -0.289236728513E+03    0.11688E-01   -0.11695E-01  3855   0.118E+00    0.779E-01
DAV:   4    -0.289237329839E+03   -0.60133E-03   -0.31174E-02  4560   0.127E+00    0.288E-01
DAV:   5    -0.289235551124E+03    0.17787E-02   -0.53649E-03  4500   0.539E-01    0.841E-02
DAV:   6    -0.289235564768E+03   -0.13645E-04   -0.10537E-03  3870   0.138E-01    0.202E-02
DAV:   7    -0.289235573287E+03   -0.85192E-05   -0.76226E-05  4605   0.475E-02    0.245E-02
DAV:   8    -0.289235563826E+03    0.94612E-05   -0.17911E-05  2805   0.379E-02    0.621E-03
DAV:   9    -0.289235564288E+03   -0.46214E-06   -0.13819E-05  2400   0.144E-02
   1 F= -.28923556E+03 E0= -.28923556E+03  d E =-.475538E-19

VASP's OUTCAR for state S1, positions and forces, with the atoms in the order B B B B O O O O O O O O O O O O Cl Cl Cl Cl Zr Zr Zr Zr:
 POSITION                                       TOTAL-FORCE (eV/Angst)
 -----------------------------------------------------------------------------------
     -1.49153     -1.59521     -6.49133        -0.009902     -0.000000      0.013388
     -2.14943     -4.78562     -2.64502         0.009902     -0.000000      0.013388
     -5.13248     -1.59521     -5.04759        -0.009902     -0.000000     -0.013388
     -5.79038     -4.78562     -1.20128         0.009902     -0.000000     -0.013388
     -2.64310     -5.90902     -3.27516        -0.007967      0.011890     -0.011810
     -4.63881     -0.47180     -4.41746         0.007967     -0.011890      0.011810
     -1.45031     -4.78562     -1.51365        -0.000070     -0.000000     -0.016646
     -5.83160     -1.59521     -6.17897         0.000070     -0.000000      0.016646
     -0.99786     -0.47180     -7.12147         0.007967     -0.011890     -0.011810
     -4.63881     -2.71861     -4.41746         0.007967      0.011890      0.011810
     -6.28405     -3.66221     -0.57115        -0.007967     -0.011890      0.011810
     -2.19064     -1.59521     -5.35995         0.000070     -0.000000     -0.016646
     -0.99786     -2.71861     -7.12147         0.007967      0.011890     -0.011810
     -2.64310     -3.66221     -3.27516        -0.007967     -0.011890     -0.011810
     -6.28405     -5.90902     -0.57115        -0.007967      0.011890      0.011810
     -5.09127     -4.78562     -2.33266        -0.000070     -0.000000      0.016646
     -0.42922     -1.59521     -2.64303        -0.001964     -0.000000      0.000507
     -3.21173     -4.78562     -6.48934         0.001964     -0.000000      0.000507
     -6.85269     -4.78562     -5.04958         0.001964     -0.000000     -0.000507
     -4.07018     -1.59521     -1.20328        -0.001964     -0.000000     -0.000507
     -4.33426     -4.78562     -4.12388        -0.009281     -0.000000     -0.022577
     -6.58860     -1.59521     -0.27757         0.009281     -0.000000     -0.022577
     -2.94765     -1.59521     -3.56874         0.009281     -0.000000      0.022577
     -0.69331     -4.78562     -7.41504        -0.009281     -0.000000      0.022577
 -----------------------------------------------------------------------------------
    total drift:                               -0.000000      0.000000      0.000000
